# A search for the first reaction for S1: K3CrB2O6

Its self-consistent runs, the preliminary ones and those for corrections included. Energies and band edges depend on the cutoff and k-points, and different programs and functionals share no zero
| Program | Functional | Cutoff (eV) | Cell | Å³/atom | k-points | Energy (eV) | Pressure (GPa) | Largest force (eV/Å) |
| --- | --- | --- | --- | --- | --- | --- | --- | --- |
| VASP | r2scan+rvv10 (spin) | 500 | K6B6O12 | 14.205 | 6 | −221.92091 |  | 0.1234 |
| VASP | r2scan+rvv10 | 600 | K6B6O12 | 13.740 | 6 | −221.97151 | 0.033 | 0.0063 |
| VASP | r2scan+rvv10 | 600 | K6B6O12 | 13.740 | 14 | −221.97269 | 0.030 | 0.0065 |
| VASP | r2scan+rvv10 (spin) | 500 | K2Cr2O4 | 12.026 | 14 | −90.05021 |  | 0.0015 |
| VASP | r2scan+rvv10 (spin) | 600 | K2Cr2O4 | 11.861 | 10 | −90.08221 | −0.075 | 0.0049 |
| VASP | r2scan+rvv10 | 500 | K2Cr2O4 | 11.861 | 14 | −85.34917 |  | 0.1841 |
| VASP | r2scan+rvv10 (spin) | 500 | K2Cr2O4 | 11.861 | 14 | −90.05726 |  | 0.0080 |
| VASP | r2scan+rvv10 (spin) | 500 | K2Cr2O4 | 11.861 | 14 | −90.05810 |  | 0.0057 |
| VASP | r2scan+rvv10 (spin) | 500 | K4Cr4O8 | 11.861 | 16 | −180.15226 |  | 0.1152 |
| VASP | r2scan+rvv10 (spin) | 500 | K4Cr4O8 | 11.861 | 16 | −180.15258 |  | 0.1160 |
| VASP | r2scan+rvv10 (spin) | 600 | K4Cr4O8 | 11.800 | 8 | −180.22134 | −0.050 | 0.0036 |
| VASP | r2scan+rvv10 (spin) | 500 | Al10O16 | 9.125 | 8 | −240.58110 |  | 0.3450 |
| VASP | r2scan+rvv10 (spin) | 600 | Al10O16 | 9.067 | 8 | −240.60409 | 0.070 | 0.0062 |
| VASP | r2scan+rvv10 | 500 | Al10O16 | 9.067 | 10 | −240.20854 |  | 0.4591 |
| VASP | r2scan+rvv10 (spin) | 500 | Al10O16 | 9.067 | 10 | −240.61187 |  | 0.0062 |
| VASP | r2scan+rvv10 (spin) | 500 | Al10O16 | 9.067 | 10 | −240.59540 |  | 0.0713 |
| VASP | r2scan+rvv10 (spin) | 500 | Al10O16 | 9.067 | 18 | −240.59589 |  | 0.0715 |
| VASP | r2scan+rvv10 (spin) | 600 | Al10O16 | 9.067 | 24 | −240.60616 | 0.078 | 0.0064 |
| VASP | r2scan+rvv10 (spin) | 500 | Al4O6 | 8.514 | 13 | −95.09788 |  | 0.0292 |
| VASP | r2scan+rvv10 | 600 | Al4O6 | 8.441 | 10 | −95.10422 | 0.030 | 0.0027 |
| VASP | r2scan+rvv10 | 600 | Al4O6 | 8.441 | 32 | −95.10554 | 0.064 | 0.0028 |
| VASP | r2scan+rvv10 (spin) | 500 | Al4O6 | 9.364 | 20 | −94.79500 |  | 0.0631 |
| VASP | r2scan+rvv10 | 600 | Al4O6 | 9.300 | 13 | −94.79479 | 0.026 | 0.0050 |
| VASP | r2scan+rvv10 | 600 | Al4O6 | 9.300 | 69 | −94.79678 | 0.013 | 0.0050 |
| VASP | r2scan+rvv10 (spin) | 500 | Al16O24 | 8.998 | 8 | −379.15759 |  | 0.0680 |
| VASP | r2scan+rvv10 | 600 | Al16O24 | 8.921 | 6 | −379.18509 | −0.019 | 0.0153 |
| VASP | r2scan+rvv10 | 600 | Al16O24 | 8.921 | 18 | −379.18873 | 0.033 | 0.0154 |
| VASP | r2scan+rvv10 (spin) | 500 | Cr4O6 | 9.773 | 13 | −125.14555 |  | 0.0436 |
| VASP | r2scan+rvv10 (spin) | 600 | Cr4O6 | 9.686 | 10 | −125.20748 | 0.102 | 0.0005 |
| VASP | r2scan+rvv10 | 500 | Cr4O6 | 9.686 | 13 | −117.00098 |  | 1.2994 |
| VASP | r2scan+rvv10 (spin) | 500 | Cr4O6 | 9.686 | 13 | −125.14691 |  | 0.0029 |
| VASP | r2scan+rvv10 (spin) | 500 | Cr4O6 | 9.686 | 13 | −125.13954 |  | 0.4577 |
| VASP | r2scan+rvv10 (spin) | 500 | Cr4O6 | 9.686 | 13 | −125.25606 |  | 0.2017 |
| VASP | r2scan+rvv10 (spin) | 500 | Cr4O6 | 9.686 | 13 | −125.39213 |  | 0.3998 |
| VASP | r2scan+rvv10 (spin) | 500 | Cr8O12 | 9.686 | 16 | −250.62409 |  | 0.5019 |
| VASP | r2scan+rvv10 (spin) | 600 | Cr4O6 | 9.569 | 10 | −125.51719 | 0.011 | 0.0075 |
| VASP | r2scan+rvv10 (spin) | 600 | Cr8O12 | 9.587 | 8 | −250.88161 | 0.010 | 0.0080 |
| VASP | r2scan+rvv10 (spin) | 500 | K16Al16O32 | 14.321 | 4 | −604.81693 |  | 0.1009 |
| VASP | r2scan+rvv10 | 600 | K16Al16O32 | 14.055 | 3 | −604.88695 | −0.032 | 0.0154 |
| VASP | r2scan+rvv10 | 600 | K16Al16O32 | 14.055 | 12 | −604.89090 | −0.039 | 0.0165 |
